# Phonons of ScAlO3 in DFT: Ce3Sc5Al8O24

Calculated with VASP (r²SCAN+rVV10) and phonopy.

## The displacements

| Run | Atom | Displacement (Å) | Energy above the undisplaced cell (meV) | Restoring force over displacement (eV/Å²) | Electronic steps |
| --- | --- | --- | --- | --- | --- |
| 1 | Sc 1 | −0.0103 −0.0142 −0.0097 | 3.55 | 14.560 | 11 |
| 2 | Sc 1 | 0.0000 0.0000 −0.0200 | 3.57 | 15.846 | 11 |
| 3 | Al 17 | 0.0000 0.0000 −0.0200 | 4.63 | 21.824 | 11 |
| 4 | Al 17 | −0.0103 −0.0142 −0.0097 | 4.26 | 19.946 | 11 |
| 5 | Al 17 | −0.0103 0.0142 0.0097 | 5.27 | 25.018 | 11 |
| 6 | O 33 | 0.0000 0.0000 −0.0200 | 2.71 | 15.852 | 11 |
| 7 | O 33 | −0.0103 −0.0142 −0.0097 | 3.13 | 16.343 | 12 |
| 8 | O 33 | −0.0103 0.0142 0.0097 | 3.76 | 16.487 | 11 |
| 9 | O 65 | −0.0103 −0.0142 −0.0097 | 4.53 | 18.929 | 12 |
| 10 | O 65 | 0.0000 0.0000 −0.0200 | 3.94 | 15.369 | 11 |
| 11 | Sc 1 | 0.0103 0.0142 0.0097 | 2.79 | 14.431 | 11 |
| 12 | Sc 1 | 0.0000 0.0000 0.0200 | 2.91 | 16.428 | 10 |
| 13 | O 33 | 0.0000 0.0000 0.0200 | 4.28 | 16.402 | 11 |
| 14 | O 33 | 0.0103 0.0142 0.0097 | 3.82 | 15.761 | 11 |
| 15 | O 33 | 0.0103 −0.0142 −0.0097 | 3.26 | 15.918 | 12 |
| 16 | O 65 | 0.0103 0.0142 0.0097 | 3.52 | 18.631 | 11 |
| 17 | O 65 | 0.0000 0.0000 0.0200 | 2.35 | 15.987 | 10 |
| 18 | Al 17 | 0.0000 0.0000 0.0200 | 4.63 | 21.824 | 11 |
| 19 | Al 17 | 0.0103 0.0142 0.0097 | 4.26 | 19.946 | 11 |
| 20 | Al 17 | 0.0103 −0.0142 −0.0097 | 5.27 | 25.019 | 12 |

## The run that the report quotes

```
DAV:   5    -0.892531899013E+03    0.35289E-01   -0.90470E-02  1184   0.155E+00    0.338E-01
DAV:   6    -0.892532279526E+03   -0.38051E-03   -0.30382E-02  1216   0.616E-01    0.187E-01
DAV:   7    -0.892532005893E+03    0.27363E-03   -0.23346E-03  1184   0.300E-01    0.655E-02
DAV:   8    -0.892532014585E+03   -0.86919E-05   -0.26653E-04  1224   0.673E-02    0.227E-02
DAV:   9    -0.892532037109E+03   -0.22524E-04   -0.29251E-05  1008   0.278E-02    0.437E-03
DAV:  10    -0.892532032014E+03    0.50947E-05   -0.21239E-06   544   0.134E-02    0.289E-03
DAV:  11    -0.892532030390E+03    0.16245E-05   -0.20311E-06   544   0.105E-02
   1 F= -.89253203E+03 E0= -.89253203E+03  d E =-.216008E-13
```

```
  FREE ENERGIE OF THE ION-ELECTRON SYSTEM (eV)
  ---------------------------------------------------
  free  energy   TOTEN  =      -892.53203039 eV

  energy  without entropy=     -892.53203039  energy(sigma->0) =     -892.53203039
 POSITION                                       TOTAL-FORCE (eV/Angst)
 -----------------------------------------------------------------------------------
     -4.19974     -0.44053     -3.97764        -0.010789      0.002445     -0.036006
     -4.19974     -0.44053     -8.89363        -0.000819      0.003249     -0.037231
     -9.41386     -0.44053     -3.97764        -0.003446     -0.001016     -0.022121
     -9.41386     -0.44053     -8.89363         0.021272     -0.002933     -0.122059
     -8.83556      0.44053     -6.43563         0.000836     -0.004507     -0.090190
     -8.83556      0.44053     -1.51964         0.005543     -0.006390     -0.024136
     -3.62144      0.44053     -6.43563         0.001189     -0.004785     -0.046899
     -3.62144      0.44053     -1.51964         0.010565     -0.004817     -0.034690
     -6.80680      4.03218      1.51964        -0.010273     -0.005115      0.039396
     -6.80680      4.03218     -3.39635        -0.010039      0.003144      0.033324
     -6.80680     -3.15112     -3.39635        -0.005383     -0.008104      0.038431
     -6.80680     -3.15112     -8.31234        -0.009296     -0.001905      0.037813
     -6.22850      3.15112     -5.85434         0.010991      0.009161      0.040304
     -6.22850      3.15112     -0.93835         0.006290     -0.001798      0.038763
     -6.22850     -4.03218    -10.77033         0.007671      0.013611      0.030955
     -6.22850     -4.03218     -5.85434         0.012539     -0.000075      0.041370
     -6.22850      0.44053     -5.85434         0.017198     -0.003940      0.038438
     -6.22850      0.44053     -0.93835         0.007107     -0.004763      0.039697
     -1.01438      0.44053     -5.85434         0.031501     -0.007061     -0.035585
     -1.01438      0.44053     -0.93835         0.014480     -0.008377      0.053695
     -1.59268     -0.44053     -3.39635        -0.012436      0.000853      0.051648
     -1.59268     -0.44053     -8.31234        -0.020447      0.001807     -0.016228
     -6.80680     -0.44053     -3.39635        -0.007615      0.002406      0.041076
     -6.80680     -0.44053     -8.31234        -0.017043      0.002582      0.028892
     -3.62144     -4.03218    -11.35162         0.007885      0.010457     -0.042247
     -3.62144     -4.03218     -6.43563         0.007627      0.002173     -0.036280
     -3.62144      3.15112     -6.43563         0.008502      0.005466     -0.037895
     -3.62144      3.15112     -1.51964         0.012573     -0.000790     -0.037128
     -4.19974     -3.15112     -3.97764        -0.011797     -0.009197     -0.037131
     -4.19974     -3.15112     -8.89363        -0.007141      0.001696     -0.035584
     -4.19974      4.03218      0.93835        -0.005598     -0.007441     -0.034524
     -4.19974      4.03218     -3.97764        -0.010545      0.006297     -0.044954
     -8.05076      1.79582      0.59160        -0.002578     -0.011165      0.039845
     -8.05076      1.79582     -4.32439         0.015242      0.004860      0.051374
     -2.83664      1.79582      0.59160         0.013262     -0.007582      0.042158
     -2.83664      1.79582     -4.32439         0.000405      0.007228      0.050111
     -4.98454     -1.79582     -1.86639        -0.008299      0.001209      0.043818
     -4.98454     -1.79582     -6.78238        -0.005521     -0.001449      0.039871
     -4.98454      5.38747      3.04960        -0.010059      0.001623      0.055060
     -4.98454      5.38747     -1.86639        -0.003809      0.006518     -0.006011
     -5.44370      1.79582     -7.96559         0.010120     -0.001398     -0.045668
     -5.44370      1.79582     -3.04960         0.007206      0.001271     -0.041769
     -5.44370     -5.38747    -12.88158         0.011724      0.006927     -0.091819
     -5.44370     -5.38747     -7.96559         0.005523      0.001670     -0.030526
     -2.37748     -1.79582    -10.42358        -0.000334      0.004818     -0.034260
     -2.37748     -1.79582     -5.50759        -0.018023     -0.011028     -0.045736
     -7.59161     -1.79582    -10.42358        -0.015141      0.007200     -0.035486
     -7.59161     -1.79582     -5.50759        -0.002174     -0.007577     -0.043431
      0.00000      0.00000     -7.39399        -0.017959      0.040558      0.436483
      0.00000      0.00000     -2.45799         0.000261      0.000887     -0.018685
     -5.21412      0.00000     -7.37398        -0.000240      0.004179      0.007101
     -5.21412      0.00000     -2.45799         0.000155     -0.000237     -0.003073
     -7.82118      0.00000      0.00000         0.029952      0.007177     -0.017435
     -7.82118      0.00000     -4.91599        -0.017658      0.003770     -0.017379
     -2.60706      0.00000      0.00000        -0.017930      0.003677     -0.017319
     -2.60706      0.00000     -4.91599         0.029765      0.007258     -0.017234
     -2.60706     -3.59165     -4.91599         0.004053      0.007894     -0.001477
     -2.60706     -3.59165     -9.83198        -0.003993     -0.009129     -0.001918
     -2.60706      3.59165      0.00000        -0.004040      0.005541     -0.001457
     -2.60706      3.59165     -4.91599         0.004872     -0.009224     -0.001940
     -5.21412     -3.59165     -2.45799         0.002494      0.008537      0.009549
     -5.21412     -3.59165     -7.37398        -0.000525     -0.002875     -0.003230
     -5.21412      3.59165      2.45799        -0.000527     -0.002930     -0.003194
     -5.21412      3.59165     -2.45800         0.002487      0.008634      0.009663
     -2.97200     -1.79582     -2.56368         0.021062      0.000616      0.011458
     -2.97200     -1.79582     -7.47967         0.010732     -0.009521      0.038401
     -8.18612     -1.79582     -2.56368         0.018056      0.001188      0.008279
     -8.18612     -1.79582     -7.47967         0.018563     -0.004929      0.059083
     -4.84918     -5.38747     -9.93767        -0.039056     -0.054898     -0.028535
     -4.84918     -5.38747     -5.02168        -0.014373      0.040387     -0.021704
     -4.84918      1.79582     -5.02168        -0.018293     -0.004423      0.016294
     -4.84918      1.79582     -0.10569        -0.021315      0.004481      0.017543
     -5.57906      5.38747      0.10569         0.024107      0.039227     -0.057439
     -5.57906      5.38747     -4.81030        -0.000681     -0.056203     -0.065587
     -5.57906     -1.79582     -4.81030         0.017805      0.004043     -0.018646
     -5.57906     -1.79582     -9.72629         0.020524     -0.004730     -0.019586
     -7.45624      1.79582     -7.26830        -0.028354     -0.010030      0.002071
     -7.45624      1.79582     -2.35231        -0.018061      0.000309     -0.025051
     -2.24212      1.79582     -7.26830        -0.019576     -0.005724      0.022641
     -2.24212      1.79582     -2.35231        -0.020957      0.001030     -0.028120
 -----------------------------------------------------------------------------------
    total drift:                               -0.000650      0.000276     -0.000556
```

## Frequencies at the wave vectors that the supercell holds, in THz

(0.500, 0.500, 0.000): 4.14 4.14 5.06 5.06 6.06 6.06 6.30 6.30 6.66 6.66 8.17 8.17 8.92 8.92 9.18 9.18 9.32 9.32 10.00 10.00 10.24 10.24 11.15 11.15 11.49 11.49 12.68 12.68 12.98 12.98 13.94 13.94 13.98 13.98 14.80 14.80 14.96 14.96 14.98 14.98 15.60 15.60 17.01 17.01 17.68 17.68 18.64 18.64 18.67 18.67 20.05 20.05 20.12 20.12 21.35 21.35 21.45 21.45 21.78 21.78

(0.000, 0.500, 0.500): 4.33 4.33 4.33 4.33 5.90 5.90 5.90 5.90 7.66 7.66 7.66 7.66 8.71 8.71 8.71 8.71 10.08 10.08 10.08 10.08 11.29 11.29 11.29 11.29 12.30 12.30 12.30 12.30 13.59 13.59 13.59 13.59 14.68 14.68 14.68 14.68 15.21 15.21 15.21 15.21 16.08 16.08 16.08 16.08 18.07 18.07 18.07 18.07 18.51 18.51 18.51 18.51 19.58 19.58 19.58 19.58 23.07 23.07 23.07 23.07

(0.500, 0.000, 0.500): 5.10 5.10 5.28 5.28 5.89 5.89 5.89 5.89 6.24 6.24 7.05 7.05 8.34 8.34 8.83 8.83 9.90 9.90 10.28 10.28 11.12 11.12 11.49 11.49 12.06 12.06 12.10 12.10 13.34 13.34 13.91 13.91 13.96 13.96 14.70 14.70 15.21 15.21 15.28 15.28 15.75 15.75 16.58 16.58 16.81 16.81 18.04 18.04 18.09 18.09 18.77 18.77 20.11 20.11 20.53 20.53 22.76 22.76 23.17 23.17

Further known sources of error: the phonons' missing dipole–dipole term.
